# Phonons of S3 in DFT: AlAsXeO5

Calculated with VASP (r²SCAN+rVV10) and phonopy.

## The displacements

| Run | Atom | Displacement (Å) | Energy above the undisplaced cell (meV) | Restoring force over displacement (eV/Å²) | Electronic steps |
| --- | --- | --- | --- | --- | --- |
| 1 | O 1 | −0.0100 −0.0173 0.0000 | 0.69 | 3.310 | 24 |
| 2 | O 1 | 0.0050 0.0000 −0.0194 | 10.48 | 50.526 | 24 |
| 3 | O 4 | −0.0100 −0.0173 0.0000 | 0.18 | 0.750 | 22 |
| 4 | O 4 | 0.0050 0.0000 −0.0194 | 13.43 | 65.898 | 24 |
| 5 | O 10 | −0.0100 −0.0173 0.0000 | 2.95 | 15.027 | 24 |
| 6 | O 10 | 0.0050 0.0000 −0.0194 | 2.98 | 14.162 | 24 |
| 7 | O 13 | 0.0200 0.0000 −0.0000 | 2.85 | 15.079 | 24 |
| 8 | O 13 | −0.0100 −0.0173 0.0000 | 2.90 | 15.027 | 24 |
| 9 | O 13 | 0.0050 0.0000 −0.0194 | 1.77 | 9.432 | 22 |
| 10 | Al 31 | −0.0100 −0.0173 0.0000 | 5.94 | 29.752 | 24 |
| 11 | Al 31 | 0.0050 0.0000 −0.0194 | 5.53 | 28.460 | 24 |
| 12 | As 37 | −0.0100 −0.0173 0.0000 | 10.58 | 51.921 | 23 |
| 13 | As 37 | 0.0050 0.0000 −0.0194 | 10.25 | 53.064 | 24 |
| 14 | Xe 43 | −0.0100 −0.0173 0.0000 | 0.12 | 0.373 | 22 |
| 15 | Xe 43 | 0.0050 0.0000 −0.0194 | 0.13 | 0.676 | 24 |
| 16 | O 1 | 0.0100 0.0173 −0.0000 | 0.71 | 3.335 | 22 |
| 17 | O 1 | −0.0050 0.0000 0.0194 | 10.00 | 51.790 | 24 |
| 18 | O 4 | 0.0100 0.0173 −0.0000 | 0.20 | 0.750 | 22 |
| 19 | O 4 | −0.0050 0.0000 0.0194 | 14.89 | 75.854 | 24 |
| 20 | O 10 | 0.0100 0.0173 −0.0000 | 3.12 | 14.934 | 24 |
| 21 | O 10 | −0.0050 0.0000 0.0194 | 2.75 | 14.531 | 24 |
| 22 | O 13 | −0.0200 0.0000 0.0000 | 3.25 | 14.982 | 23 |
| 23 | O 13 | 0.0100 0.0173 −0.0000 | 3.18 | 14.971 | 23 |
| 24 | O 13 | −0.0050 0.0000 0.0194 | 2.04 | 9.267 | 24 |
| 25 | Al 31 | 0.0100 0.0173 −0.0000 | 5.69 | 27.890 | 23 |
| 26 | Al 31 | −0.0050 0.0000 0.0194 | 5.52 | 26.658 | 24 |
| 27 | As 37 | 0.0100 0.0173 −0.0000 | 10.86 | 54.958 | 24 |
| 28 | As 37 | −0.0050 0.0000 0.0194 | 10.38 | 49.831 | 24 |
| 29 | Xe 43 | 0.0100 0.0173 −0.0000 | 0.11 | 0.382 | 22 |
| 30 | Xe 43 | −0.0050 0.0000 0.0194 | 0.14 | 0.671 | 24 |

## The run that the report quotes

```
DAV:  18    -0.517056604704E+03    0.33835E-05   -0.11850E-04  7496   0.436E-02    0.208E-02
DAV:  19    -0.517056589478E+03    0.15226E-04   -0.96288E-05  8048   0.555E-02    0.166E-02
DAV:  20    -0.517056587307E+03    0.21705E-05   -0.69032E-05  8392   0.445E-02    0.141E-02
DAV:  21    -0.517056593550E+03   -0.62432E-05   -0.29470E-05  7728   0.281E-02    0.727E-03
DAV:  22    -0.517056596805E+03   -0.32549E-05   -0.35966E-06  4752   0.135E-02    0.408E-03
DAV:  23    -0.517056598966E+03   -0.21612E-05   -0.49906E-06  5440   0.996E-03    0.248E-03
DAV:  24    -0.517056598120E+03    0.84658E-06   -0.16304E-06  3856   0.676E-03
   1 F= -.51705660E+03 E0= -.51705660E+03  d E =-.826626E-40  mag=     6.0000
```

```
  FREE ENERGIE OF THE ION-ELECTRON SYSTEM (eV)
  ---------------------------------------------------
  free  energy   TOTEN  =      -517.05659812 eV

  energy  without entropy=     -517.05659812  energy(sigma->0) =     -517.05659812
 POSITION                                       TOTAL-FORCE (eV/Angst)
 -----------------------------------------------------------------------------------
      7.99138      0.00000     -6.17531        -0.002845      0.003036      0.009596
     -1.59779     -5.53648     -6.17238         0.001852      0.000000      0.010183
      3.19679     -2.76824     -6.17385        -0.002845     -0.003036      0.009596
      1.59785     -5.53648     -6.80271        -0.001515      0.000000     -1.569945
      6.39743     -2.76824     -6.82354        -0.000918     -0.000001     -0.003490
     11.19202      0.00000     -6.82500        -0.000918      0.000001     -0.003490
      4.80183      0.00000     -6.26179         0.002596      0.002636     -0.008547
      4.80183     -5.53648     -6.26179        -0.002548      0.000000     -0.009023
      9.59642     -2.76824     -6.26326         0.002596     -0.002636     -0.008547
      6.35922      0.00000     -8.51480        -0.004158     -0.000513      0.005517
      6.35922     -5.53648     -8.51480        -0.003805      0.000000      0.005103
      1.56464     -2.76824     -8.51334        -0.004158      0.000513      0.005517
     -0.77931     -6.95169     -8.50789         0.006903     -0.010065     -0.004576
      4.01527     -4.18345     -8.50935         0.007732     -0.009414     -0.004093
      8.80986     -1.41521     -8.51081         0.007420     -0.009049     -0.004719
      8.80986     -4.12126     -8.51081         0.006903      0.010065     -0.004576
      4.01527     -1.35303     -8.50935         0.007420      0.009049     -0.004719
      4.01527     -6.88950     -8.50935         0.007732      0.009414     -0.004093
      6.43399      0.00000     -3.92230         0.004106     -0.001223     -0.005115
      6.43399     -5.53648     -3.92230         0.003807      0.000000     -0.004993
      1.63940     -2.76824     -3.92084         0.004106      0.001223     -0.005115
      8.77794     -1.35303     -3.92775        -0.007453      0.009131      0.004814
     -0.81124     -6.88950     -3.92483        -0.008648      0.008879      0.004653
      3.98335     -4.12126     -3.92629        -0.006564      0.010190      0.004787
     -0.81124     -4.18345     -3.92483        -0.008648     -0.008879      0.004653
      3.98335     -1.41521     -3.92629        -0.007453     -0.009131      0.004814
      3.98335     -6.95169     -3.92629        -0.006564     -0.010190      0.004787
      6.39578     -2.76824     -5.61356         0.000920      0.000000      0.003468
      1.60119      0.00000     -5.61210         0.000920     -0.000000      0.003468
      1.60119     -5.53648     -5.61210         0.004730      0.000000      1.563859
      4.80061      0.00000     -4.52744        -0.000150     -0.000663     -0.001048
      4.80061     -5.53648     -4.52744         0.000260      0.000000     -0.001102
      0.00602     -2.76824     -4.52597        -0.000150      0.000663     -0.001048
      7.99260      0.00000     -7.90967        -0.000455      0.000364      0.001096
      7.99260     -5.53648     -7.90967         0.000732      0.000000      0.001099
      3.19801     -2.76824     -7.90820        -0.000455     -0.000364      0.001096
      7.99517      0.00000     -4.50414         0.006361      0.000429     -0.007331
     -1.59400     -5.53648     -4.50121         0.006150      0.000000     -0.007348
      3.20059     -2.76824     -4.50268         0.006361     -0.000429     -0.007331
      4.79804      0.00000     -7.93296        -0.005756      0.001559      0.007372
      4.79804     -5.53648     -7.93296        -0.007849      0.000000      0.007433
      9.59262     -2.76824     -7.93443        -0.005756     -0.001559      0.007372
      6.39470     -2.76824     -1.40531         0.000946      0.000006      0.000219
      1.60012      0.00000     -1.40385         0.000946     -0.000006      0.000219
      1.60012     -5.53648     -1.40385         0.000960      0.000000      0.000329
      1.60392     -5.53648    -11.03033        -0.000962      0.000000     -0.000328
      6.39851     -2.76824    -11.03179        -0.000945      0.000004     -0.000239
     11.19309      0.00000    -11.03325        -0.000945     -0.000004     -0.000239
 -----------------------------------------------------------------------------------
    total drift:                               -0.000041      0.000000      0.000327
```

## Frequencies at the wave vectors that the supercell holds, in THz

(−0.333, −0.333, −0.333): 0.57 0.66 0.66 0.99 1.21 1.22 2.18 3.05 3.06 3.41 3.41 3.48 3.56 3.59 3.59 4.13 4.16 4.95 4.95 5.35 6.10 6.11 6.28 8.41 8.76 9.56 9.57 9.70 10.17 10.18 11.58 11.60 11.60 16.15 16.16 17.80 17.82 18.23 18.49 28.11 28.11 28.94 28.95 30.75 30.77 31.55 31.55 47.96

Further known sources of error: the phonons' missing dipole–dipole term.
